# Tests for magnetic moments: Ce2CuSi3S9F

The nominal charges in Ce2CuSi3S9F are Ce +3, Cu +1, Si +4, S -2 and F -1.

Our DFT code, spin-polarised r²SCAN+U with U in eV of Ce 3.65, polymorph S101 (state S87), seeded moments: free atoms (some lines and columns)
Crystal: 16 atoms, lattice volume = 354.035 Å³
Starting moments: Σ|m| = 2 μB on 2 of 16 sites
Starting moments: Σ|m| = 2 μB on 2 of 16 sites; this step starts from the density that it was given
SCF iter   1: F=-26829.424703 eV  dr2=4.09e3  M=6.748 μB ∫|m|=7.033 μB
SCF iter   2: F=-30503.335447 eV  dr2=2.92e2  M=0.521 μB ∫|m|=0.614 μB
SCF iter  17: F=-30708.818125 eV  dr2=9.68e-6  M=2.000 μB ∫|m|=2.243 μB
SCF iter   3: F=-30708.850419 eV  dr2=4.91e-6  M=2.000 μB ∫|m|=2.261 μB
SCF converged after 29 iterations
Magnetization: 2.0000 μB (59.0000 up, 57.0000 down)
Absolute magnetization: 2.2238 μB (∫|ρ↑−ρ↓|, with the PAW one-centre terms)
E sigma→0 (E₀):  -30708.850414 eV
SCF converged after 32 iterations (29 of them on 75 bands)
E sigma→0 (E₀):  -30708.850419 eV

Our DFT code, spin-polarised r²SCAN+U with U in eV of Ce 3.65, polymorph S101 (state S87), seeded moments: nominal charges (some lines and columns)
Crystal: 16 atoms, lattice volume = 354.035 Å³
Starting moments: Σ|m| = 1.9 μB on 2 of 16 sites
Starting moments: Σ|m| = 1.9 μB on 2 of 16 sites; this step starts from the density that it was given
SCF iter   1: dr2=3.94e3  M=5.212 μB ∫|m|=5.538 μB
SCF iter   2: dr2=2.82e2  M=0.626 μB ∫|m|=0.713 μB
SCF iter  15: F=-30707.859570 eV  dr2=1.44e0  M=2.000 μB ∫|m|=2.213 μB
SCF iter   2: F=-30708.828636 eV  dr2=7.06e-7  M=2.000 μB ∫|m|=2.255 μB
SCF converged after 27 iterations
Magnetization: 2.0000 μB (59.0000 up, 57.0000 down)
Absolute magnetization: 2.2183 μB (∫|ρ↑−ρ↓|, with the PAW one-centre terms)
E sigma→0 (E₀):  -30708.828629 eV
SCF converged after 29 iterations (27 of them on 75 bands)
E sigma→0 (E₀):  -30708.828636 eV

Our DFT code, spin-polarised r²SCAN+U with U in eV of Ce 3.65, polymorph S101 (state S87), seeded moments: last state (some lines and columns)
Crystal: 16 atoms, lattice volume = 354.035 Å³
Starting moments: Σ|m| = 2.02 μB on 2 of 16 sites
Starting moments: Σ|m| = 2.02 μB on 2 of 16 sites; this step starts from the density that it was given
SCF iter   1: dr2=3.89e3  M=4.692 μB ∫|m|=5.218 μB
SCF iter   2: dr2=2.78e2  M=0.648 μB ∫|m|=0.754 μB
SCF iter  10: F=-30708.849039 eV  dr2=8.03e-3  M=2.000 μB ∫|m|=2.260 μB
SCF iter   2: F=-30708.850484 eV  dr2=1.67e-6  M=2.000 μB ∫|m|=2.261 μB
SCF converged after 16 iterations
Magnetization: 2.0000 μB (59.0000 up, 57.0000 down)
Absolute magnetization: 2.2238 μB (∫|ρ↑−ρ↓|, with the PAW one-centre terms)
E sigma→0 (E₀):  -30708.850483 eV
SCF converged after 18 iterations (16 of them on 76 bands)
E sigma→0 (E₀):  -30708.850484 eV

Our DFT code, spin-polarised r²SCAN+U with U in eV of Ce 2.4 (matched to HSE06), polymorph S103, seeded moments: free atoms (some lines and columns)
Crystal: 32 atoms, lattice volume = 712.106 Å³
Starting moments: Σ|m| = 4 μB on 4 of 32 sites
Starting moments: Σ|m| = 4 μB on 4 of 32 sites; this step starts from the density that it was given
SCF iter   1: F=-53415.729864 eV  dr2=8.43e3  M=13.399 μB ∫|m|=13.824 μB
SCF iter   2: F=-60998.675494 eV  dr2=5.99e2  M=0.506 μB ∫|m|=0.780 μB
SCF iter  13: F=-61417.949083 eV  dr2=3.81e-2  M=4.000 μB ∫|m|=4.505 μB
SCF iter   4: F=-61418.067460 eV  dr2=1.09e-6  M=4.000 μB ∫|m|=4.563 μB
SCF converged after 21 iterations
Magnetization: 4.0000 μB (118.0000 up, 114.0000 down)
Absolute magnetization: 4.4868 μB (∫|ρ↑−ρ↓|, with the PAW one-centre terms)
E sigma→0 (E₀):  -61418.067447 eV
SCF converged after 25 iterations (21 of them on 150 bands)
E sigma→0 (E₀):  -61418.067460 eV

Our DFT code, spin-polarised r²SCAN+U with U in eV of Ce 2.4 (matched to HSE06), polymorph S103, seeded moments: nominal charges (some lines and columns)
Crystal: 32 atoms, lattice volume = 712.106 Å³
Starting moments: Σ|m| = 3.8 μB on 4 of 32 sites
Starting moments: Σ|m| = 3.8 μB on 4 of 32 sites; this step starts from the density that it was given
SCF iter   1: dr2=8.45e3  M=12.461 μB ∫|m|=12.822 μB
SCF iter   2: dr2=6.01e2  M=0.453 μB ∫|m|=0.722 μB
SCF iter  18: F=-61411.593464 eV  dr2=6.31e0  M=4.002 μB ∫|m|=4.984 μB
SCF iter   4: F=-61418.067513 eV  dr2=1.50e-6  M=4.000 μB ∫|m|=4.563 μB
SCF converged after 30 iterations
Magnetization: 4.0000 μB (118.0000 up, 114.0000 down)
Absolute magnetization: 4.4869 μB (∫|ρ↑−ρ↓|, with the PAW one-centre terms)
E sigma→0 (E₀):  -61418.067514 eV
SCF converged after 34 iterations (30 of them on 150 bands)
E sigma→0 (E₀):  -61418.067513 eV

Our DFT code, spin-polarised r²SCAN+U with U in eV of Ce 2.4 (matched to HSE06), polymorph S103, seeded moments: last state (some lines and columns)
Crystal: 32 atoms, lattice volume = 712.106 Å³
Starting moments: Σ|m| = 4.04 μB on 4 of 32 sites
Starting moments: Σ|m| = 4.04 μB on 4 of 32 sites; this step starts from the density that it was given
SCF iter   1: dr2=8.41e3  M=12.740 μB ∫|m|=13.174 μB
SCF iter   2: dr2=2.46e2  M=1.485 μB ∫|m|=1.651 μB
SCF iter  17: F=-61416.614191 eV  dr2=2.48e0  M=4.000 μB ∫|m|=4.680 μB
SCF iter   2: F=-61418.067377 eV  dr2=7.69e-6  M=4.000 μB ∫|m|=4.563 μB
SCF converged after 31 iterations
Magnetization: 4.0000 μB (118.0000 up, 114.0000 down)
Absolute magnetization: 4.4875 μB (∫|ρ↑−ρ↓|, with the PAW one-centre terms)
E sigma→0 (E₀):  -61418.067375 eV
SCF converged after 33 iterations (31 of them on 151 bands)
Absolute magnetization: 4.4874 μB (∫|ρ↑−ρ↓|, with the PAW one-centre terms)
E sigma→0 (E₀):  -61418.067377 eV

Our DFT code, spin-polarised r²SCAN+U with U in eV of Ce 3.68, polymorph S2, seeded moments: free atoms (some lines and columns)
Crystal: 48 atoms, lattice volume = 1032.629 Å³
Starting moments: Σ|m| = 6 μB on 6 of 48 sites
Starting moments: Σ|m| = 6 μB on 6 of 48 sites; this step starts from the density that it was given
SCF iter   1: F=-83642.882967 eV  dr2=8.85e3  M=0.799 μB ∫|m|=1.883 μB
SCF iter   2: F=-84245.085621 eV  dr2=8.19e3  M=0.470 μB ∫|m|=1.856 μB
SCF iter  24: F=-92126.725585 eV  dr2=5.29e-5  M=2.000 μB ∫|m|=6.694 μB
SCF iter   4: F=-92126.783889 eV  dr2=8.48e-7  M=2.000 μB ∫|m|=6.710 μB
SCF converged after 42 iterations
Magnetization: 2.0000 μB (175.0000 up, 173.0000 down)
Absolute magnetization: 6.5995 μB (∫|ρ↑−ρ↓|, with the PAW one-centre terms)
E sigma→0 (E₀):  -92126.783889 eV
SCF converged after 46 iterations (42 of them on 225 bands)

Our DFT code, spin-polarised r²SCAN+U with U in eV of Ce 3.68, polymorph S2, seeded moments: nominal charges (some lines and columns)
Crystal: 48 atoms, lattice volume = 1032.629 Å³
Starting moments: Σ|m| = 5.7 μB on 6 of 48 sites
Starting moments: Σ|m| = 5.7 μB on 6 of 48 sites; this step starts from the density that it was given
SCF iter   1: dr2=8.73e3  M=3.670 μB ∫|m|=4.497 μB
SCF iter   2: dr2=4.70e2  M=4.159 μB ∫|m|=4.708 μB
SCF iter  15: F=-92126.743967 eV  dr2=1.05e-4  M=6.000 μB ∫|m|=6.716 μB
SCF iter   4: F=-92126.783566 eV  dr2=2.46e-6  M=6.000 μB ∫|m|=6.730 μB
SCF converged after 25 iterations
Magnetization: 6.0000 μB (177.0000 up, 171.0000 down)
Absolute magnetization: 6.6186 μB (∫|ρ↑−ρ↓|, with the PAW one-centre terms)
E sigma→0 (E₀):  -92126.783462 eV
SCF converged after 29 iterations (25 of them on 225 bands)
Absolute magnetization: 6.6187 μB (∫|ρ↑−ρ↓|, with the PAW one-centre terms)
E sigma→0 (E₀):  -92126.783566 eV

Our DFT code, spin-polarised r²SCAN+U with U in eV of Ce 3.68, polymorph S2, seeded moments: last state (some lines and columns)
Crystal: 48 atoms, lattice volume = 1032.629 Å³
Starting moments: Σ|m| = 6.04 μB on 6 of 48 sites
Starting moments: Σ|m| = 6.04 μB on 6 of 48 sites; this step starts from the density that it was given
SCF iter   1: dr2=8.72e3  M=3.832 μB ∫|m|=4.637 μB
SCF iter   2: dr2=4.67e2  M=4.044 μB ∫|m|=4.680 μB
SCF iter  10: F=-92126.668952 eV  dr2=3.09e-1  M=6.000 μB ∫|m|=6.777 μB
SCF iter   2: F=-92126.783588 eV  dr2=2.63e-5  M=6.000 μB ∫|m|=6.730 μB
SCF converged after 17 iterations
Magnetization: 6.0000 μB (177.0000 up, 171.0000 down)
Absolute magnetization: 6.6188 μB (∫|ρ↑−ρ↓|, with the PAW one-centre terms)
E sigma→0 (E₀):  -92126.783583 eV
SCF converged after 19 iterations (17 of them on 226 bands)
Absolute magnetization: 6.6190 μB (∫|ρ↑−ρ↓|, with the PAW one-centre terms)
E sigma→0 (E₀):  -92126.783588 eV

Our DFT code, spin-polarised r²SCAN+U with U in eV of Ce 3.6, polymorph S29, seeded moments: free atoms (some lines and columns)
Crystal: 32 atoms, lattice volume = 713.931 Å³
Starting moments: Σ|m| = 4 μB on 4 of 32 sites
Starting moments: Σ|m| = 4 μB on 4 of 32 sites; this step starts from the density that it was given
SCF iter   1: F=-53745.061937 eV  dr2=8.09e3  M=13.695 μB ∫|m|=14.488 μB
SCF iter   2: F=-61002.163396 eV  dr2=5.87e2  M=0.425 μB ∫|m|=0.809 μB
SCF iter  14: F=-61417.872304 eV  dr2=8.45e-5  M=4.000 μB ∫|m|=4.493 μB
SCF iter   4: F=-61417.917747 eV  dr2=1.38e-6  M=4.000 μB ∫|m|=4.509 μB
SCF converged after 22 iterations
Magnetization: 4.0000 μB (118.0000 up, 114.0000 down)
Absolute magnetization: 4.4349 μB (∫|ρ↑−ρ↓|, with the PAW one-centre terms)
E sigma→0 (E₀):  -61417.917741 eV
SCF converged after 26 iterations (22 of them on 150 bands)
E sigma→0 (E₀):  -61417.917747 eV

Our DFT code, spin-polarised r²SCAN+U with U in eV of Ce 3.6, polymorph S29, seeded moments: nominal charges (some lines and columns)
Crystal: 32 atoms, lattice volume = 713.931 Å³
Starting moments: Σ|m| = 3.8 μB on 4 of 32 sites
Starting moments: Σ|m| = 3.8 μB on 4 of 32 sites; this step starts from the density that it was given
SCF iter   1: dr2=7.96e3  M=11.925 μB ∫|m|=12.616 μB
SCF iter   2: dr2=5.78e2  M=0.487 μB ∫|m|=0.873 μB
SCF iter  13: F=-61417.808672 eV  dr2=1.45e-3  M=4.000 μB ∫|m|=4.485 μB
SCF iter   2: F=-61417.812293 eV  dr2=1.10e-6  M=4.000 μB ∫|m|=4.485 μB
SCF converged after 22 iterations
Magnetization: 4.0000 μB (118.0000 up, 114.0000 down)
Absolute magnetization: 4.4123 μB (∫|ρ↑−ρ↓|, with the PAW one-centre terms)
E sigma→0 (E₀):  -61417.812273 eV
SCF converged after 24 iterations (22 of them on 150 bands)
E sigma→0 (E₀):  -61417.812293 eV

Our DFT code, spin-polarised r²SCAN+U with U in eV of Ce 3.6, polymorph S29, seeded moments: last state (some lines and columns)
Crystal: 32 atoms, lattice volume = 713.931 Å³
Starting moments: Σ|m| = 4.04 μB on 4 of 32 sites
Starting moments: Σ|m| = 4.04 μB on 4 of 32 sites; this step starts from the density that it was given
SCF iter   1: dr2=7.91e3  M=11.735 μB ∫|m|=12.487 μB
SCF iter   2: dr2=5.74e2  M=0.570 μB ∫|m|=0.972 μB
SCF iter  10: F=-61417.910405 eV  dr2=3.19e-2  M=4.000 μB ∫|m|=4.519 μB
SCF iter   2: F=-61417.917808 eV  dr2=7.80e-6  M=4.000 μB ∫|m|=4.510 μB
SCF converged after 16 iterations
Magnetization: 4.0000 μB (118.0000 up, 114.0000 down)
Absolute magnetization: 4.4351 μB (∫|ρ↑−ρ↓|, with the PAW one-centre terms)
E sigma→0 (E₀):  -61417.917804 eV
SCF converged after 18 iterations (16 of them on 151 bands)
E sigma→0 (E₀):  -61417.917808 eV

Our DFT code, spin-polarised r²SCAN+U with U in eV of Ce 3.65, polymorph S3, seeded moments: free atoms (some lines and columns)
Crystal: 64 atoms, lattice volume = 1379.502 Å³
Starting moments: Σ|m| = 8 μB on 8 of 64 sites
Starting moments: Σ|m| = 8 μB on 8 of 64 sites; this step starts from the density that it was given
SCF iter   1: F=-111560.374789 eV  dr2=1.18e4  M=1.100 μB ∫|m|=2.446 μB
SCF iter   2: F=-122100.663746 eV  dr2=1.07e3  M=14.412 μB ∫|m|=15.532 μB
SCF iter  23: F=-122835.602998 eV  dr2=4.56e-4  M=0.000 μB ∫|m|=8.902 μB
SCF iter   4: F=-122835.777162 eV  dr2=1.22e-6  M=0.000 μB ∫|m|=8.935 μB
SCF converged after 41 iterations
Magnetization: 0.0000 μB (232.0000 up, 232.0000 down)
Absolute magnetization: 8.7869 μB (∫|ρ↑−ρ↓|, with the PAW one-centre terms)
E sigma→0 (E₀):  -122835.777163 eV
SCF converged after 45 iterations (41 of them on 300 bands)
E sigma→0 (E₀):  -122835.777162 eV

Our DFT code, spin-polarised r²SCAN+U with U in eV of Ce 3.65, polymorph S3, seeded moments: nominal charges (some lines and columns)
Crystal: 64 atoms, lattice volume = 1379.502 Å³
Starting moments: Σ|m| = 7.6 μB on 8 of 64 sites
Starting moments: Σ|m| = 7.6 μB on 8 of 64 sites; this step starts from the density that it was given
SCF iter   1: dr2=1.16e4  M=5.190 μB ∫|m|=6.120 μB
SCF iter   2: dr2=6.17e2  M=5.206 μB ∫|m|=5.992 μB
SCF iter  15: F=-122835.736301 eV  dr2=1.15e-4  M=8.000 μB ∫|m|=8.958 μB
SCF iter   4: F=-122835.776633 eV  dr2=9.77e-6  M=8.000 μB ∫|m|=8.973 μB
SCF converged after 24 iterations
Magnetization: 8.0000 μB (236.0000 up, 228.0000 down)
Absolute magnetization: 8.8248 μB (∫|ρ↑−ρ↓|, with the PAW one-centre terms)
E sigma→0 (E₀):  -122835.776633 eV
SCF converged after 28 iterations (24 of them on 300 bands)
Absolute magnetization: 8.8249 μB (∫|ρ↑−ρ↓|, with the PAW one-centre terms)

Our DFT code, spin-polarised r²SCAN+U with U in eV of Ce 3.65, polymorph S3, seeded moments: last state (some lines and columns)
Crystal: 64 atoms, lattice volume = 1379.502 Å³
Starting moments: Σ|m| = 8.04 μB on 8 of 64 sites
Starting moments: Σ|m| = 8.04 μB on 8 of 64 sites; this step starts from the density that it was given
SCF iter   1: dr2=1.16e4  M=5.344 μB ∫|m|=6.299 μB
SCF iter   2: dr2=6.18e2  M=5.366 μB ∫|m|=6.160 μB
SCF iter  15: F=-122826.275423 eV  dr2=1.07e1  M=8.000 μB ∫|m|=10.868 μB
SCF iter   2: F=-122835.776586 eV  dr2=8.76e-6  M=8.000 μB ∫|m|=8.973 μB
SCF converged after 26 iterations
Magnetization: 8.0000 μB (236.0000 up, 228.0000 down)
Absolute magnetization: 8.8258 μB (∫|ρ↑−ρ↓|, with the PAW one-centre terms)
E sigma→0 (E₀):  -122835.776581 eV
SCF converged after 28 iterations (26 of them on 301 bands)
Absolute magnetization: 8.8247 μB (∫|ρ↑−ρ↓|, with the PAW one-centre terms)
E sigma→0 (E₀):  -122835.776586 eV

Our DFT code, spin-polarised r²SCAN+U with U in eV of Ce 3.63, polymorph S4, seeded moments: free atoms (some lines and columns)
Crystal: 64 atoms, lattice volume = 1378.762 Å³
Starting moments: Σ|m| = 8 μB on 8 of 64 sites
Starting moments: Σ|m| = 8 μB on 8 of 64 sites; this step starts from the density that it was given
SCF iter   1: F=-111535.949403 eV  dr2=1.18e4  M=0.860 μB ∫|m|=2.234 μB
SCF iter   2: F=-122146.689797 eV  dr2=1.02e3  M=14.443 μB ∫|m|=15.478 μB
SCF iter  15: F=-122835.666576 eV  dr2=5.61e-4  M=-4.000 μB ∫|m|=8.922 μB
SCF iter   4: F=-122835.748746 eV  dr2=1.37e-6  M=-4.000 μB ∫|m|=8.938 μB
SCF converged after 25 iterations
Magnetization: -4.0000 μB (230.0000 up, 234.0000 down)
Absolute magnetization: 8.7905 μB (∫|ρ↑−ρ↓|, with the PAW one-centre terms)
E sigma→0 (E₀):  -122835.748746 eV
SCF converged after 29 iterations (25 of them on 300 bands)

Our DFT code, spin-polarised r²SCAN+U with U in eV of Ce 3.63, polymorph S4, seeded moments: nominal charges (some lines and columns)
Crystal: 64 atoms, lattice volume = 1378.762 Å³
Starting moments: Σ|m| = 7.6 μB on 8 of 64 sites
Starting moments: Σ|m| = 7.6 μB on 8 of 64 sites; this step starts from the density that it was given
SCF iter   1: dr2=1.16e4  M=4.851 μB ∫|m|=5.925 μB
SCF iter   2: dr2=6.18e2  M=5.453 μB ∫|m|=6.149 μB
SCF iter  19: F=-122835.606254 eV  dr2=2.90e-3  M=8.000 μB ∫|m|=8.929 μB
SCF iter   4: F=-122835.753764 eV  dr2=1.51e-6  M=8.000 μB ∫|m|=8.974 μB
SCF converged after 32 iterations
Magnetization: 8.0000 μB (236.0000 up, 228.0000 down)
Absolute magnetization: 8.8262 μB (∫|ρ↑−ρ↓|, with the PAW one-centre terms)
E sigma→0 (E₀):  -122835.753763 eV
SCF converged after 36 iterations (32 of them on 300 bands)
Absolute magnetization: 8.8261 μB (∫|ρ↑−ρ↓|, with the PAW one-centre terms)
E sigma→0 (E₀):  -122835.753764 eV

Our DFT code, spin-polarised r²SCAN+U with U in eV of Ce 3.63, polymorph S4, seeded moments: last state (some lines and columns)
Crystal: 64 atoms, lattice volume = 1378.762 Å³
Starting moments: Σ|m| = 8.05 μB on 8 of 64 sites
Starting moments: Σ|m| = 8.05 μB on 8 of 64 sites; this step starts from the density that it was given
SCF iter   1: dr2=1.16e4  M=4.984 μB ∫|m|=6.128 μB
SCF iter   2: dr2=6.16e2  M=5.595 μB ∫|m|=6.287 μB
SCF iter  11: F=-122835.684381 eV  dr2=2.58e-1  M=8.000 μB ∫|m|=9.013 μB
SCF iter   2: F=-122835.753777 eV  dr2=4.23e-6  M=8.000 μB ∫|m|=8.974 μB
SCF converged after 18 iterations
Magnetization: 8.0000 μB (236.0000 up, 228.0000 down)
Absolute magnetization: 8.8266 μB (∫|ρ↑−ρ↓|, with the PAW one-centre terms)
E sigma→0 (E₀):  -122835.753774 eV
SCF converged after 20 iterations (18 of them on 301 bands)
Absolute magnetization: 8.8261 μB (∫|ρ↑−ρ↓|, with the PAW one-centre terms)
E sigma→0 (E₀):  -122835.753777 eV

Our DFT code, spin-polarised r²SCAN+U with U in eV of Ce 3.65, polymorph S5, seeded moments: free atoms (some lines and columns)
Crystal: 64 atoms, lattice volume = 1382.326 Å³
Starting moments: Σ|m| = 8 μB on 8 of 64 sites
Starting moments: Σ|m| = 8 μB on 8 of 64 sites; this step starts from the density that it was given
SCF iter   1: F=-111578.107675 eV  dr2=1.17e4  M=0.971 μB ∫|m|=2.429 μB
SCF iter   2: F=-121858.136642 eV  dr2=1.32e3  M=17.445 μB ∫|m|=18.540 μB
SCF iter  21: F=-122835.681071 eV  dr2=9.83e-5  M=8.000 μB ∫|m|=8.959 μB
SCF iter   4: F=-122835.756780 eV  dr2=1.08e-5  M=8.000 μB ∫|m|=8.976 μB
SCF converged after 36 iterations
Magnetization: 8.0000 μB (236.0000 up, 228.0000 down)
Absolute magnetization: 8.8273 μB (∫|ρ↑−ρ↓|, with the PAW one-centre terms)
E sigma→0 (E₀):  -122835.756785 eV
SCF converged after 40 iterations (36 of them on 300 bands)
E sigma→0 (E₀):  -122835.756780 eV

Our DFT code, spin-polarised r²SCAN+U with U in eV of Ce 3.65, polymorph S5, seeded moments: nominal charges (some lines and columns)
Crystal: 64 atoms, lattice volume = 1382.326 Å³
Starting moments: Σ|m| = 7.6 μB on 8 of 64 sites
Starting moments: Σ|m| = 7.6 μB on 8 of 64 sites; this step starts from the density that it was given
SCF iter   1: dr2=1.16e4  M=5.383 μB ∫|m|=6.187 μB
SCF iter   2: dr2=6.17e2  M=5.505 μB ∫|m|=6.185 μB
SCF iter  19: F=-122835.644454 eV  dr2=1.45e-3  M=8.000 μB ∫|m|=8.942 μB
SCF iter   4: F=-122835.756824 eV  dr2=1.09e-5  M=8.000 μB ∫|m|=8.976 μB
SCF converged after 33 iterations
Magnetization: 8.0000 μB (236.0000 up, 228.0000 down)
Absolute magnetization: 8.8273 μB (∫|ρ↑−ρ↓|, with the PAW one-centre terms)
E sigma→0 (E₀):  -122835.756830 eV
SCF converged after 37 iterations (33 of them on 300 bands)
E sigma→0 (E₀):  -122835.756824 eV

Our DFT code, spin-polarised r²SCAN+U with U in eV of Ce 3.65, polymorph S5, seeded moments: last state (some lines and columns)
Crystal: 64 atoms, lattice volume = 1382.326 Å³
Starting moments: Σ|m| = 8.05 μB on 8 of 64 sites
Starting moments: Σ|m| = 8.05 μB on 8 of 64 sites; this step starts from the density that it was given
SCF iter   1: dr2=1.16e4  M=5.562 μB ∫|m|=6.378 μB
SCF iter   2: dr2=6.14e2  M=5.621 μB ∫|m|=6.321 μB
SCF iter  20: F=-122834.832580 eV  dr2=1.40e0  M=8.000 μB ∫|m|=9.016 μB
SCF iter   2: F=-122835.756618 eV  dr2=1.82e-6  M=8.000 μB ∫|m|=8.975 μB
SCF converged after 36 iterations
Magnetization: 8.0000 μB (236.0000 up, 228.0000 down)
Absolute magnetization: 8.8262 μB (∫|ρ↑−ρ↓|, with the PAW one-centre terms)
E sigma→0 (E₀):  -122835.756615 eV
SCF converged after 38 iterations (36 of them on 301 bands)
Absolute magnetization: 8.8264 μB (∫|ρ↑−ρ↓|, with the PAW one-centre terms)
E sigma→0 (E₀):  -122835.756618 eV

Our DFT code, spin-polarised r²SCAN+U with U in eV of Ce 3.75, polymorph S58, seeded moments: free atoms (some lines and columns)
Crystal: 32 atoms, lattice volume = 708.862 Å³
Starting moments: Σ|m| = 4 μB on 4 of 32 sites
Starting moments: Σ|m| = 4 μB on 4 of 32 sites; this step starts from the density that it was given
SCF iter   1: F=-53779.836783 eV  dr2=8.06e3  M=13.684 μB ∫|m|=14.342 μB
SCF iter   2: F=-61007.896675 eV  dr2=5.79e2  M=0.852 μB ∫|m|=1.055 μB
SCF iter  16: F=-61417.636065 eV  dr2=8.98e-4  M=-2.000 μB ∫|m|=4.472 μB
SCF iter   4: F=-61417.686090 eV  dr2=6.27e-7  M=-2.000 μB ∫|m|=4.491 μB
SCF converged after 27 iterations
Magnetization: -2.0000 μB (115.0000 up, 117.0000 down)
Absolute magnetization: 4.4170 μB (∫|ρ↑−ρ↓|, with the PAW one-centre terms)
E sigma→0 (E₀):  -61417.686090 eV
SCF converged after 31 iterations (27 of them on 150 bands)

Our DFT code, spin-polarised r²SCAN+U with U in eV of Ce 3.75, polymorph S58, seeded moments: nominal charges (some lines and columns)
Crystal: 32 atoms, lattice volume = 708.862 Å³
Starting moments: Σ|m| = 3.8 μB on 4 of 32 sites
Starting moments: Σ|m| = 3.8 μB on 4 of 32 sites; this step starts from the density that it was given
SCF iter   1: dr2=7.82e3  M=9.829 μB ∫|m|=10.638 μB
SCF iter   2: dr2=5.60e2  M=1.293 μB ∫|m|=1.483 μB
SCF iter  17: F=-61417.627717 eV  dr2=6.00e-4  M=4.000 μB ∫|m|=4.494 μB
SCF iter   4: F=-61417.686061 eV  dr2=8.49e-7  M=4.000 μB ∫|m|=4.513 μB
SCF converged after 29 iterations
Magnetization: 4.0000 μB (118.0000 up, 114.0000 down)
Absolute magnetization: 4.4384 μB (∫|ρ↑−ρ↓|, with the PAW one-centre terms)
E sigma→0 (E₀):  -61417.686061 eV
SCF converged after 33 iterations (29 of them on 150 bands)

Our DFT code, spin-polarised r²SCAN+U with U in eV of Ce 3.75, polymorph S58, seeded moments: last state (some lines and columns)
Crystal: 32 atoms, lattice volume = 708.862 Å³
Starting moments: Σ|m| = 4.04 μB on 4 of 32 sites
Starting moments: Σ|m| = 4.04 μB on 4 of 32 sites; this step starts from the density that it was given
SCF iter   1: dr2=7.74e3  M=8.663 μB ∫|m|=10.204 μB
SCF iter   2: dr2=5.53e2  M=1.491 μB ∫|m|=1.707 μB
SCF iter  11: F=-61417.644599 eV  dr2=1.07e-1  M=4.000 μB ∫|m|=4.527 μB
SCF iter   2: F=-61417.686063 eV  dr2=4.56e-6  M=4.000 μB ∫|m|=4.514 μB
SCF converged after 18 iterations
Magnetization: 4.0000 μB (118.0000 up, 114.0000 down)
Absolute magnetization: 4.4390 μB (∫|ρ↑−ρ↓|, with the PAW one-centre terms)
E sigma→0 (E₀):  -61417.686059 eV
SCF converged after 20 iterations (18 of them on 151 bands)
Absolute magnetization: 4.4389 μB (∫|ρ↑−ρ↓|, with the PAW one-centre terms)
E sigma→0 (E₀):  -61417.686063 eV

Our DFT code, spin-polarised r²SCAN+U with U in eV of Ce 2.39 (matched to HSE06), polymorph S6, seeded moments: free atoms (some lines and columns)
Crystal: 48 atoms, lattice volume = 1036.658 Å³
Starting moments: Σ|m| = 6 μB on 6 of 48 sites
Starting moments: Σ|m| = 6 μB on 6 of 48 sites; this step starts from the density that it was given
SCF iter   1: F=-83620.802182 eV  dr2=8.88e3  M=0.884 μB ∫|m|=1.909 μB
SCF iter   2: F=-90916.842744 eV  dr2=1.47e3  M=17.241 μB ∫|m|=18.326 μB
SCF iter  13: F=-92127.192410 eV  dr2=1.37e-3  M=-2.000 μB ∫|m|=6.663 μB
SCF iter   3: F=-92127.466576 eV  dr2=1.22e-5  M=2.000 μB ∫|m|=6.738 μB
SCF converged after 21 iterations
Magnetization: 2.0000 μB (175.0000 up, 173.0000 down)
Absolute magnetization: 6.6260 μB (∫|ρ↑−ρ↓|, with the PAW one-centre terms)
E sigma→0 (E₀):  -92127.466522 eV
SCF converged after 24 iterations (21 of them on 225 bands)
E sigma→0 (E₀):  -92127.466576 eV

Our DFT code, spin-polarised r²SCAN+U with U in eV of Ce 2.39 (matched to HSE06), polymorph S6, seeded moments: nominal charges (some lines and columns)
Crystal: 48 atoms, lattice volume = 1036.658 Å³
Starting moments: Σ|m| = 5.7 μB on 6 of 48 sites
Starting moments: Σ|m| = 5.7 μB on 6 of 48 sites; this step starts from the density that it was given
SCF iter   1: dr2=8.80e3  M=3.654 μB ∫|m|=4.439 μB
SCF iter   2: dr2=5.04e2  M=6.000 μB ∫|m|=6.577 μB
SCF iter  21: F=-92126.319255 eV  dr2=1.12e0  M=6.000 μB ∫|m|=6.723 μB
SCF iter   4: F=-92127.465598 eV  dr2=1.07e-6  M=6.000 μB ∫|m|=6.775 μB
SCF converged after 36 iterations
Magnetization: 6.0000 μB (177.0000 up, 171.0000 down)
Absolute magnetization: 6.6621 μB (∫|ρ↑−ρ↓|, with the PAW one-centre terms)
E sigma→0 (E₀):  -92127.465597 eV
SCF converged after 40 iterations (36 of them on 225 bands)
Absolute magnetization: 6.6622 μB (∫|ρ↑−ρ↓|, with the PAW one-centre terms)
E sigma→0 (E₀):  -92127.465598 eV

Our DFT code, spin-polarised r²SCAN+U with U in eV of Ce 2.39 (matched to HSE06), polymorph S6, seeded moments: last state (some lines and columns)
Crystal: 48 atoms, lattice volume = 1036.658 Å³
Starting moments: Σ|m| = 6.03 μB on 6 of 48 sites
Starting moments: Σ|m| = 6.03 μB on 6 of 48 sites; this step starts from the density that it was given
SCF iter   1: dr2=8.79e3  M=3.700 μB ∫|m|=4.542 μB
SCF iter   2: dr2=5.02e2  M=6.000 μB ∫|m|=6.598 μB
SCF iter  24: F=-92060.258234 eV  dr2=7.29e1  M=3.013 μB ∫|m|=7.915 μB
SCF iter   4: F=-92127.467247 eV  dr2=1.11e-6  M=2.000 μB ∫|m|=6.737 μB
SCF converged after 42 iterations
Magnetization: 2.0000 μB (175.0000 up, 173.0000 down)
Absolute magnetization: 6.6249 μB (∫|ρ↑−ρ↓|, with the PAW one-centre terms)
E sigma→0 (E₀):  -92127.467247 eV
SCF converged after 46 iterations (42 of them on 226 bands)

Our DFT code, spin-polarised r²SCAN+U with U in eV of Ce 2.39 (matched to HSE06), polymorph S7, seeded moments: free atoms (some lines and columns)
Crystal: 48 atoms, lattice volume = 1035.759 Å³
Starting moments: Σ|m| = 6 μB on 6 of 48 sites
Starting moments: Σ|m| = 6 μB on 6 of 48 sites; this step starts from the density that it was given
SCF iter   1: F=-83633.649180 eV  dr2=8.86e3  M=0.671 μB ∫|m|=1.829 μB
SCF iter   2: F=-90518.351729 eV  dr2=1.88e3  M=20.313 μB ∫|m|=21.133 μB
SCF iter  19: F=-92059.430451 eV  dr2=7.38e1  M=-2.779 μB ∫|m|=7.491 μB
SCF iter   4: F=-92127.403828 eV  dr2=1.01e-6  M=0.000 μB ∫|m|=6.727 μB
SCF converged after 32 iterations
Magnetization: 0.0000 μB (174.0000 up, 174.0000 down)
Absolute magnetization: 6.6159 μB (∫|ρ↑−ρ↓|, with the PAW one-centre terms)
E sigma→0 (E₀):  -92127.403828 eV
SCF converged after 36 iterations (32 of them on 225 bands)
Absolute magnetization: 6.6158 μB (∫|ρ↑−ρ↓|, with the PAW one-centre terms)

Our DFT code, spin-polarised r²SCAN+U with U in eV of Ce 2.39 (matched to HSE06), polymorph S7, seeded moments: nominal charges (some lines and columns)
Crystal: 48 atoms, lattice volume = 1035.759 Å³
Starting moments: Σ|m| = 5.7 μB on 6 of 48 sites
Starting moments: Σ|m| = 5.7 μB on 6 of 48 sites; this step starts from the density that it was given
SCF iter   1: dr2=8.77e3  M=3.652 μB ∫|m|=4.469 μB
SCF iter   2: dr2=4.94e2  M=6.000 μB ∫|m|=6.523 μB
SCF iter  14: F=-92127.299298 eV  dr2=9.51e-3  M=4.000 μB ∫|m|=6.714 μB
SCF iter   4: F=-92127.411016 eV  dr2=9.74e-7  M=4.000 μB ∫|m|=6.748 μB
SCF converged after 23 iterations
Magnetization: 4.0000 μB (176.0000 up, 172.0000 down)
Absolute magnetization: 6.6360 μB (∫|ρ↑−ρ↓|, with the PAW one-centre terms)
E sigma→0 (E₀):  -92127.411016 eV
SCF converged after 27 iterations (23 of them on 225 bands)

Our DFT code, spin-polarised r²SCAN+U with U in eV of Ce 2.39 (matched to HSE06), polymorph S7, seeded moments: last state (some lines and columns)
Crystal: 48 atoms, lattice volume = 1035.759 Å³
Starting moments: Σ|m| = 6.03 μB on 6 of 48 sites
Starting moments: Σ|m| = 6.03 μB on 6 of 48 sites; this step starts from the density that it was given
SCF iter   1: dr2=8.76e3  M=3.756 μB ∫|m|=4.575 μB
SCF iter   2: dr2=5.02e2  M=6.000 μB ∫|m|=6.563 μB
SCF iter  21: F=-92126.272201 eV  dr2=1.75e0  M=6.000 μB ∫|m|=6.889 μB
SCF iter   2: F=-92127.408839 eV  dr2=1.11e-6  M=6.000 μB ∫|m|=6.769 μB
SCF converged after 38 iterations
Magnetization: 6.0000 μB (177.0000 up, 171.0000 down)
Absolute magnetization: 6.6564 μB (∫|ρ↑−ρ↓|, with the PAW one-centre terms)
E sigma→0 (E₀):  -92127.408829 eV
SCF converged after 40 iterations (38 of them on 226 bands)
E sigma→0 (E₀):  -92127.408839 eV

Our DFT code, spin-polarised r²SCAN+U with U in eV of Ce 2.39 (matched to HSE06), polymorph S76, seeded moments: free atoms (some lines and columns)
Crystal: 16 atoms, lattice volume = 352.182 Å³
Starting moments: Σ|m| = 2 μB on 2 of 16 sites
Starting moments: Σ|m| = 2 μB on 2 of 16 sites; this step starts from the density that it was given
SCF iter   1: F=-26703.349201 eV  dr2=4.22e3  M=6.559 μB ∫|m|=6.893 μB
SCF iter   2: F=-30499.597729 eV  dr2=2.99e2  M=0.324 μB ∫|m|=0.437 μB
SCF iter  17: F=-30708.987149 eV  dr2=2.08e-3  M=2.000 μB ∫|m|=2.262 μB
SCF iter   4: F=-30709.014799 eV  dr2=2.57e-7  M=2.000 μB ∫|m|=2.280 μB
SCF converged after 28 iterations
Magnetization: 2.0000 μB (59.0000 up, 57.0000 down)
Absolute magnetization: 2.2422 μB (∫|ρ↑−ρ↓|, with the PAW one-centre terms)
E sigma→0 (E₀):  -30709.014799 eV
SCF converged after 32 iterations (28 of them on 75 bands)

Our DFT code, spin-polarised r²SCAN+U with U in eV of Ce 2.39 (matched to HSE06), polymorph S76, seeded moments: nominal charges (some lines and columns)
Crystal: 16 atoms, lattice volume = 352.182 Å³
Starting moments: Σ|m| = 1.9 μB on 2 of 16 sites
Starting moments: Σ|m| = 1.9 μB on 2 of 16 sites; this step starts from the density that it was given
SCF iter   1: dr2=4.23e3  M=6.068 μB ∫|m|=6.317 μB
SCF iter   2: dr2=3.00e2  M=0.302 μB ∫|m|=0.415 μB
SCF iter  19: F=-30708.943289 eV  dr2=1.20e-2  M=2.000 μB ∫|m|=2.250 μB
SCF iter   2: F=-30708.967687 eV  dr2=4.14e-7  M=2.000 μB ∫|m|=2.251 μB
SCF converged after 34 iterations
Magnetization: 2.0000 μB (59.0000 up, 57.0000 down)
Absolute magnetization: 2.2148 μB (∫|ρ↑−ρ↓|, with the PAW one-centre terms)
E sigma→0 (E₀):  -30708.967676 eV
SCF converged after 36 iterations (34 of them on 75 bands)
E sigma→0 (E₀):  -30708.967687 eV

Our DFT code, spin-polarised r²SCAN+U with U in eV of Ce 2.39 (matched to HSE06), polymorph S76, seeded moments: last state (some lines and columns)
Crystal: 16 atoms, lattice volume = 352.182 Å³
Starting moments: Σ|m| = 2.02 μB on 2 of 16 sites
Starting moments: Σ|m| = 2.02 μB on 2 of 16 sites; this step starts from the density that it was given
SCF iter   1: dr2=4.20e3  M=6.245 μB ∫|m|=6.535 μB
SCF iter   2: dr2=2.99e2  M=0.325 μB ∫|m|=0.440 μB
SCF iter  16: F=-30708.919052 eV  dr2=1.80e-1  M=2.000 μB ∫|m|=2.279 μB
SCF iter   2: F=-30709.013855 eV  dr2=1.67e-6  M=2.000 μB ∫|m|=2.279 μB
SCF converged after 28 iterations
Magnetization: 2.0000 μB (59.0000 up, 57.0000 down)
Absolute magnetization: 2.2411 μB (∫|ρ↑−ρ↓|, with the PAW one-centre terms)
E sigma→0 (E₀):  -30709.013850 eV
SCF converged after 30 iterations (28 of them on 76 bands)
E sigma→0 (E₀):  -30709.013855 eV

Our DFT code, spin-polarised r²SCAN+U with U in eV of Ce 3.64, polymorph S8, seeded moments: free atoms (some lines and columns)
Crystal: 64 atoms, lattice volume = 1380.365 Å³
Starting moments: Σ|m| = 8 μB on 8 of 64 sites
Starting moments: Σ|m| = 8 μB on 8 of 64 sites; this step starts from the density that it was given
SCF iter   1: F=-111531.740249 eV  dr2=1.18e4  M=0.727 μB ∫|m|=2.188 μB
SCF iter   2: F=-122034.575911 eV  dr2=1.13e3  M=15.573 μB ∫|m|=16.695 μB
SCF iter  20: F=-122835.741647 eV  dr2=9.49e-5  M=2.000 μB ∫|m|=8.915 μB
SCF iter   4: F=-122835.782935 eV  dr2=9.71e-6  M=2.000 μB ∫|m|=8.925 μB
SCF converged after 34 iterations
Magnetization: 2.0000 μB (233.0000 up, 231.0000 down)
Absolute magnetization: 8.7786 μB (∫|ρ↑−ρ↓|, with the PAW one-centre terms)
E sigma→0 (E₀):  -122835.782941 eV
SCF converged after 38 iterations (34 of them on 300 bands)
Absolute magnetization: 8.7787 μB (∫|ρ↑−ρ↓|, with the PAW one-centre terms)
E sigma→0 (E₀):  -122835.782935 eV

Our DFT code, spin-polarised r²SCAN+U with U in eV of Ce 3.64, polymorph S8, seeded moments: nominal charges (some lines and columns)
Crystal: 64 atoms, lattice volume = 1380.365 Å³
Starting moments: Σ|m| = 7.6 μB on 8 of 64 sites
Starting moments: Σ|m| = 7.6 μB on 8 of 64 sites; this step starts from the density that it was given
SCF iter   1: dr2=1.17e4  M=4.690 μB ∫|m|=5.884 μB
SCF iter   2: dr2=6.32e2  M=6.224 μB ∫|m|=6.889 μB
SCF iter  23: F=-122835.675697 eV  dr2=1.17e-3  M=4.000 μB ∫|m|=8.915 μB
SCF iter   4: F=-122835.785989 eV  dr2=8.57e-6  M=4.000 μB ∫|m|=8.937 μB
SCF converged after 41 iterations
Magnetization: 4.0000 μB (234.0000 up, 230.0000 down)
Absolute magnetization: 8.7912 μB (∫|ρ↑−ρ↓|, with the PAW one-centre terms)
E sigma→0 (E₀):  -122835.785993 eV
SCF converged after 45 iterations (41 of them on 300 bands)
E sigma→0 (E₀):  -122835.785989 eV

Our DFT code, spin-polarised r²SCAN+U with U in eV of Ce 3.64, polymorph S8, seeded moments: last state (some lines and columns)
Crystal: 64 atoms, lattice volume = 1380.365 Å³
Starting moments: Σ|m| = 8.04 μB on 8 of 64 sites
Starting moments: Σ|m| = 8.04 μB on 8 of 64 sites; this step starts from the density that it was given
SCF iter   1: dr2=1.16e4  M=4.706 μB ∫|m|=6.006 μB
SCF iter   2: dr2=6.28e2  M=6.013 μB ∫|m|=6.728 μB
SCF iter  11: F=-122835.717476 eV  dr2=2.43e-1  M=8.000 μB ∫|m|=9.007 μB
SCF iter   2: F=-122835.785668 eV  dr2=7.91e-6  M=8.000 μB ∫|m|=8.973 μB
SCF converged after 18 iterations
Magnetization: 8.0000 μB (236.0000 up, 228.0000 down)
Absolute magnetization: 8.8253 μB (∫|ρ↑−ρ↓|, with the PAW one-centre terms)
E sigma→0 (E₀):  -122835.785664 eV
SCF converged after 20 iterations (18 of them on 301 bands)
Absolute magnetization: 8.8246 μB (∫|ρ↑−ρ↓|, with the PAW one-centre terms)
E sigma→0 (E₀):  -122835.785668 eV
